# Thermal conductivity of the lattice: Sr2HSN, polymorph S139

The nominal charges in Sr2HSN are Sr +2, H +1, S -2 and N -3.

Thermal conductivity of the lattice of polymorph S139, from three-phonon and isotope scattering in the learned potential (phono3py, relaxation times, with the terms between branches)
| T (K) | Mean over directions (W/(m K)) | Share from coherence between branches |
| --- | --- | --- |
| 100 | 2.87 | 7% |
| 200 | 1.48 | 24% |
| 300 | 1.12 | 35% |
| 600 | 0.779 | 55% |
| 900 | 0.660 | 65% |

At 300 K, in W/(m K)
| Mean | Error bar | Along a | Along b | Along c | Mean with 30 nm grains |
| --- | --- | --- | --- | --- | --- |
| 1.12 | ±0.16 | 1.18 | 0.874 | 1.29 | 0.942 |

Sources of the error bar of S139, added in quadrature
| Source | Arithmetic | Change (W/(m K)) |
| --- | --- | --- |
| Mesh, carried on to an endless one | (1.116 − 1.061)/(∛(288/120) − 1) | 0.162 |
| Range of the constants | 1.032 − 1.061 | −0.029 |

Diffusivity κ/C and effusivity √(κC) of S139, from the mean conductivity and the harmonic heat capacity
| T (K) | κ (W/(m K)) | C (MJ/(m³ K)) | Diffusivity (mm²/s) | Effusivity (W √s/(m² K)) |
| --- | --- | --- | --- | --- |
| 100 | 2.87 | 1.02 | 2.80 | 1710 |
| 300 | 1.12 | 1.77 | 0.630 | 1410 |
| 600 | 0.779 | 1.93 | 0.403 | 1230 |

The modes of S139 at 300 K, with medians weighted by the heat carried as particles
| Median frequency (THz) | Speed (km/s) | Lifetime (ps) | Mean free path (nm) |
| --- | --- | --- | --- |
| 1.8 | 2.52 | 2.1 | 4.7 |

Anharmonicity of S139
| T (K) | Width ÷ frequency, capped at 100%, mean by heat capacity | Heat capacity in overdamped modes | Anharmonic share of the rms force |
| --- | --- | --- | --- |
| 100 | 2.0% | 0.0% | 69% |
| 300 | 8.5% | 0.0% | 81% |
| 600 | 17.5% | 0.0% | 99% |

Limits and warnings
The bar is the mean's alone, and covers the mesh and the range of the third-order constants, but those constants weren't tested against DFT for S139. It doesn't cover the harmonic supercell's size, four-phonon scattering, the shift of frequencies with temperature or defects, which may matter more.
A screw axis or glide plane pairs bands on the zone's faces. Where the mesh has points there, their heat can be counted as coherence, so that share may be too high and the particle part too low. The total is hardly affected, but the figures for grains and free paths rest on the particle part.
In S139 the modes' widths at 300 K average 8% of their frequencies, counting none as over 100%, and modes wider than their frequency hold 0.0% of the heat capacity. The theory takes the widths to be small, so the value is far rougher than its bar.
In S139 69% of the rms force at 100 K isn't harmonic, so its values at that temperature and above are rough.
No separate long-range electric term is added to the phonons, so the splitting of longitudinal from transverse optical modes is missing at Γ and rough near it.
The values are for a perfect crystal, and assume that the phase survives at each temperature.

Wall time and hardware
The test of anharmonicity, the third-order constants and phono3py's three runs, in the learned potential, for S139 (20 atoms in the cell): 359 s on one H100 and 20 CPU cores, both shared with up to five other calculations.


